# Piezoelectricity, polarisation and second harmonics: Mn2Si3S9O, polymorph F2

The nominal charges in Mn2Si3S9O are Mn +4, Si +4, S -2 and O -2.

Settings, polymorph F2 of Mn2Si3S9O
Our DFT code, 500 eV, 0 K, no spin–orbit coupling; structure and forces: r²SCAN+rVV10 with a Hubbard U of 3.3 eV on Mn; field response: HSE06
U of 3.3 eV on Mn: the same as in the magnetic calculations, where it is calculated by linear response
state that was run: F2-1
collinear spins, 0.0 μB in the cell: opposed moments (2 Mn up, 2 Mn down), reached from a parallel start; the lowest order of the magnetic calculations needs a larger cell
error bars cover: the Born charges and frequencies, but not the strained cells' k-mesh, cutoff or step; for any second harmonics, the program's bound; never the functional's error or temperature
not calculated: domains, averaging over orderings

Piezoelectric stress tensor e (C/m²), atoms free, polymorph F2 of Mn2Si3S9O, point group 1, single domain
   xx      yy      zz      yz      xz      xy
x  -0.107  0.018   -0.015  -0.031  -0.051  -0.058
y  -0.035  -0.149  -0.074  0.046   -0.058  -0.006
z  -0.120  -0.005  -0.132  -0.113  0.069   -0.075
largest in size: 0.15 ± 0.01 C/m², unsettled on its k-mesh

Piezoelectric strain tensor d
lowest elastic eigenvalue, with shear constants doubled: 10.4 GPa; lowest mode: 45 cm⁻¹
largest entry: d₁₅ = -13.4 pC/N
largest longitudinal over all directions: 15.0 ± 0.3 pC/N, unsettled on its k-mesh

Polarisation, linear in the Born charges, from the nearest centrosymmetric arrangement in the cell
largest shift: 1.72 Å
polarisation: undefined, no reference near enough

Static second-harmonic coefficients
not calculated

Wall time and hardware
Our DFT code, r²SCAN+rVV10+U with spin, the stress and forces of a strained cell: 30 atoms (P1 at rest), 4×3×3 k-points, 500 eV, 24 s (median of 12 runs) on one NVIDIA H100 GPU
